# Searches of neighbouring compositions: BaZn3Au5

DFT here is VASP in r²SCAN+rVV10. “The potential” is a learned interatomic potential.

BaZn3Au4, as DFT relaxed it:
P1; a 7.123, b 8.686, c 8.744, α 119.5, β 90.3, γ 90.1
Ba 0.001 0.661 0.005
Ba 0.498 0.987 0.663
Ba 0.498 0.331 0.342
Zn 0.996 0.344 0.521
Zn 0.999 0.823 0.485
Zn 0.000 0.166 0.687
Zn 0.002 0.964 0.824
Zn 0.504 0.659 0.814
Zn 0.006 0.133 0.174
Zn 0.807 0.278 0.000
Zn 0.499 0.450 0.003
Zn 0.501 0.865 0.198
Au 0.694 0.665 0.287
Au 0.300 0.664 0.291
Au 0.798 0.659 0.642
Au 0.203 0.658 0.638
Au 0.201 0.029 0.375
Au 0.705 0.364 0.724
Au 0.194 0.279 0.988
Au 0.302 0.951 0.999
Au 0.700 0.967 0.001
Au 0.800 0.030 0.375
Au 0.989 0.470 0.308
Au 0.298 0.367 0.712
Ba has 17 to 22 neighbours at 3.27–5.01 Å; Zn has 10 to 12 neighbours at 2.56–4.01 Å; Au has 9 to 12 neighbours at 2.56–3.88 Å.

The relaxation of BaZn3Au4 on the coarser k-mesh, printed by the script:
step   energy/eV  volume/Å³  force/(eV/Å)  pressure/GPa  cycles
   1  -762.99589    466.067        0.1672         1.041      14
   2  -763.04904    471.344        0.0286         0.027      17
   3  -762.97218    471.344        0.1035          0.06      14
   4  -762.98222    471.367        0.0141        -0.138      13
   5  -763.03889    471.367        0.0853        -0.032      14
   6  -763.04981     471.29        0.0146         0.004      13
   7   -762.9721     471.29        0.0951        -0.054      14
   8  -762.98246    470.752        0.0157        -0.015      14

VASP's OSZICAR for BaZn3Au4, on the final 5×5×5 k-mesh:
       N       E                     dE             d eps       ncg     rms          rms(c)
DAV:   1    -0.764209564799E+03   -0.76421E+03   -0.12499E+01 46665   0.411E+01    0.585E+00
DAV:   2    -0.762956424424E+03    0.12531E+01   -0.43901E+00 50280   0.447E+01    0.991E+00
DAV:   3    -0.763033038567E+03   -0.76614E-01   -0.10971E+00 52935   0.758E+00    0.878E+00
DAV:   4    -0.763026672897E+03    0.63657E-02   -0.10859E-01 45285   0.619E+00    0.522E+00
DAV:   5    -0.763004038757E+03    0.22634E-01   -0.11723E-01 45975   0.756E+00    0.165E+00
DAV:   6    -0.763003438008E+03    0.60075E-03   -0.30832E-02 48075   0.427E+00    0.999E-01
DAV:   7    -0.763003203909E+03    0.23410E-03   -0.57611E-03 51375   0.661E-01    0.686E-01
DAV:   8    -0.763002928877E+03    0.27503E-03   -0.13622E-03 49845   0.105E+00    0.457E-01
DAV:   9    -0.763002863181E+03    0.65696E-04   -0.11251E-03 52950   0.448E-01    0.143E-01
DAV:  10    -0.763002893517E+03   -0.30336E-04   -0.27344E-04 51045   0.183E-01    0.829E-02
DAV:  11    -0.763002906120E+03   -0.12602E-04   -0.26482E-05 23745   0.819E-02    0.578E-02
DAV:  12    -0.763002935582E+03   -0.29462E-04   -0.53184E-05 30690   0.123E-01    0.844E-03
DAV:  13    -0.763002936122E+03   -0.54078E-06   -0.26160E-05 24990   0.663E-02
   1 F= -.76300294E+03 E0= -.76298246E+03  d E =-.409536E-01

BaZn4Au6, as DFT relaxed it:
Pnma; a 13.920, b 5.328, c 11.419, α 90.0, β 90.0, γ 90.0
Ba 4c 0.311 0.750 0.473
Zn 8d 0.107 0.500 0.269
Zn 8d 0.088 0.505 0.658
Au 4c 0.949 0.250 0.546
Au 4c 0.853 0.750 0.537
Au 4c 0.050 0.750 0.082
Au 4c 0.026 0.750 0.846
Au 4c 0.726 0.750 0.727
Au 4c 0.251 0.250 0.674
Ba has 17 neighbours at 3.38–3.81 Å; Zn has 11 neighbours at 2.61–4.09 Å; Au has 9 to 12 neighbours at 2.62–3.79 Å.

The relaxation of BaZn4Au6 on the coarser k-mesh, printed by the script:
step    energy/eV  volume/Å³  force/(eV/Å)  pressure/GPa  cycles
   1  -1449.00315    836.911        0.2062          1.09      15
   2  -1449.05658    845.982        0.0232        -0.005      16
   3  -1448.91501    845.982         0.095         0.021      13
   4  -1448.94123    847.292        0.0186        -0.082      22
   5  -1449.02689    847.292        0.1057         0.057      12
   6   -1449.0561    846.508        0.0362        -0.045      14
   7  -1448.91719    846.508        0.0981        -0.061      14
   8  -1448.94146     846.84        0.0161         -0.08      28

VASP's OSZICAR for BaZn4Au6, on the final 6×3×3 k-mesh:
       N       E                     dE             d eps       ncg     rms          rms(c)
DAV:   1    -0.145500578373E+04   -0.14550E+04   -0.63069E+01 20145   0.101E+02    0.386E+01
DAV:   2    -0.144881075821E+04    0.61950E+01   -0.22673E+01 19080   0.932E+01    0.181E+01
DAV:   3    -0.144892082286E+04   -0.11006E+00   -0.70609E+00 20745   0.354E+01    0.277E+00
DAV:   4    -0.144891076421E+04    0.10059E-01   -0.15577E+00 21465   0.191E+01    0.172E+00
DAV:   5    -0.144896268970E+04   -0.51925E-01   -0.68216E-01 21990   0.756E+00    0.874E-01
DAV:   6    -0.144897119681E+04   -0.85071E-02   -0.20555E-01 19380   0.672E+00    0.345E-01
DAV:   7    -0.144897310750E+04   -0.19107E-02   -0.39665E-02 19800   0.276E+00    0.250E-01
DAV:   8    -0.144897402682E+04   -0.91931E-03   -0.15192E-02 18930   0.737E-01    0.121E-01
DAV:   9    -0.144897386988E+04    0.15693E-03   -0.14948E-03 18450   0.420E-01    0.448E-02
DAV:  10    -0.144897383428E+04    0.35602E-04   -0.28096E-04 14520   0.219E-01    0.263E-02
DAV:  11    -0.144897380484E+04    0.29438E-04   -0.86751E-05 11625   0.525E-02    0.147E-02
DAV:  12    -0.144897379645E+04    0.83985E-05   -0.69321E-06  8640   0.367E-02
   1 F= -.14489738E+04 E0= -.14489415E+04  d E =-.646426E-01

BaZn3Au6, as DFT relaxed it:
Pm; a 5.600, b 4.247, c 8.325, α 90.0, β 107.2, γ 90.0
Ba 1a 0.369 0.000 0.301
Zn 1a 0.550 0.000 0.749
Zn 1b 0.945 0.500 0.977
Zn 1a 0.960 0.000 0.513
Au 1b 0.262 0.500 0.616
Au 1a 0.098 0.000 0.846
Au 1b 0.425 0.500 0.987
Au 1b 0.869 0.500 0.304
Au 1b 0.758 0.500 0.630
Au 1a 0.765 0.000 0.075
Ba has 20 neighbours at 3.26–4.25 Å; Zn has 9 or 10 neighbours at 2.59–3.69 Å; Au has 10 to 13 neighbours at 2.59–3.64 Å.

The relaxation of BaZn3Au6 on the coarser k-mesh, printed by the script:
step   energy/eV  volume/Å³  force/(eV/Å)  pressure/GPa  cycles
   1  -353.21981     186.84        0.1162         1.521      11
   2   -353.2365     189.19        0.0155         0.067      15
   3  -353.23667    189.345        0.0095        -1.173      20
   4  -353.23416    189.021        0.0442         0.186      13
   5  -353.23668    189.166        0.0109          0.06      13

VASP's OSZICAR for BaZn3Au6, on the final 8×6×4 k-mesh:
       N       E                     dE             d eps       ncg     rms          rms(c)
DAV:   1    -0.353311129871E+03   -0.35331E+03   -0.35576E+00 21864   0.363E+01    0.106E+01
DAV:   2    -0.353222081803E+03    0.89048E-01   -0.57959E-01 25112   0.233E+01    0.603E+00
DAV:   3    -0.353226132890E+03   -0.40511E-02   -0.14378E-01 24824   0.603E+00    0.153E+00
DAV:   4    -0.353226146481E+03   -0.13591E-04   -0.20456E-02 21656   0.397E+00    0.269E-01
DAV:   5    -0.353226209686E+03   -0.63206E-04   -0.48533E-03 23688   0.229E+00    0.115E-01
DAV:   6    -0.353226281997E+03   -0.72311E-04   -0.14526E-03 24456   0.937E-01    0.604E-02
DAV:   7    -0.353226298519E+03   -0.16521E-04   -0.40190E-04 19968   0.431E-01    0.271E-02
DAV:   8    -0.353226293839E+03    0.46792E-05   -0.13487E-04 16112   0.335E-01    0.943E-03
DAV:   9    -0.353226291866E+03    0.19735E-05   -0.45920E-05 13536   0.153E-01    0.518E-03
DAV:  10    -0.353226290198E+03    0.16681E-05   -0.19685E-05 12616   0.564E-02
   1 F= -.35322629E+03 E0= -.35321954E+03  d E =-.135088E-01

BaZn4Au7, as DFT relaxed it:
I-42d; a 10.874, b 10.874, c 7.590, α 90.0, β 90.0, γ 90.0
Ba 4b 0.000 0.500 0.750
Zn 16e 0.294 0.620 0.671
Au 4a 0.000 0.500 0.250
Au 16e 0.226 0.377 0.054
Au 8d 0.750 0.504 0.375
Ba has 22 neighbours at 3.29–3.94 Å; Zn has 11 neighbours at 2.64–3.60 Å; Au has 10 to 14 neighbours at 2.64–3.94 Å.

The relaxation of BaZn4Au7 on the coarser k-mesh, printed by the script:
step   energy/eV  volume/Å³  force/(eV/Å)  pressure/GPa  cycles
   1  -822.70996    441.619        0.1117         1.659      10
   2   -822.7733    448.677        0.0314         0.118      13
   3   -822.7739    449.162        0.0077        -0.429      17
   4   -822.7737    448.527         0.013         0.198      16
   5  -822.77401    448.752        0.0027         0.058      18

VASP's OSZICAR for BaZn4Au7, on the final 6×5×5 k-mesh:
       N       E                     dE             d eps       ncg     rms          rms(c)
DAV:   1    -0.825149198146E+03   -0.82515E+03   -0.31435E+01 27984   0.106E+02    0.168E+01
DAV:   2    -0.822797318975E+03    0.23519E+01   -0.16438E+01 24480   0.127E+02    0.109E+01
DAV:   3    -0.822850717540E+03   -0.53399E-01   -0.24899E+00 33808   0.191E+01    0.623E+00
DAV:   4    -0.822881236668E+03   -0.30519E-01   -0.35461E-01 33288   0.489E+00    0.693E-01
DAV:   5    -0.822877948293E+03    0.32884E-02   -0.41260E-02 34784   0.188E+00    0.723E-01
DAV:   6    -0.822878307643E+03   -0.35935E-03   -0.64319E-03 36032   0.756E-01    0.299E-01
DAV:   7    -0.822878149095E+03    0.15855E-03   -0.11722E-03 31208   0.508E-01    0.989E-02
DAV:   8    -0.822878012590E+03    0.13651E-03   -0.18641E-04 33528   0.242E-01    0.359E-02
DAV:   9    -0.822877992090E+03    0.20500E-04   -0.25189E-05 16264   0.622E-02    0.234E-02
DAV:  10    -0.822877978651E+03    0.13439E-04   -0.14020E-05 13808   0.334E-02    0.163E-02
DAV:  11    -0.822877972399E+03    0.62518E-05   -0.76981E-06 12672   0.285E-02
   1 F= -.82287797E+03 E0= -.82285834E+03  d E =-.392586E-01

Ba2Zn5Au5, as DFT relaxed it:
Amm2; a 5.384, b 10.741, c 8.613, α 90.0, β 90.0, γ 90.0
Ba 2b 0.500 0.000 0.836
Ba 2a 0.000 0.000 0.173
Zn 8f 0.248 0.207 0.496
Zn 2a 0.000 0.000 0.575
Au 4e 0.500 0.812 0.215
Au 4d 0.000 0.817 0.775
Au 2b 0.500 0.000 0.444
Ba has 11 or 17 neighbours at 3.37–3.96 Å; Zn has 11 or 12 neighbours at 2.58–3.92 Å; Au has 11 neighbours at 2.58–3.95 Å.

The relaxation of Ba2Zn5Au5 on the coarser k-mesh, printed by the script:
step   energy/eV  volume/Å³  force/(eV/Å)  pressure/GPa  cycles
   1  -350.60237    255.785        0.1543        -1.597      10
   2  -350.64328    250.702        0.1547        -0.208      14
   3  -350.67876    248.467         0.075          0.15      14
   4  -350.68435    249.227        0.0162         0.053      13
   5  -350.68489    249.285        0.0063        -0.046      14
   6  -350.68483    249.026         0.015         0.052      16

VASP's OSZICAR for Ba2Zn5Au5, on the final 6×5×5 k-mesh:
       N       E                     dE             d eps       ncg     rms          rms(c)
DAV:   1    -0.350804972358E+03   -0.35080E+03   -0.41529E+00 12280   0.190E+01    0.555E+00
DAV:   2    -0.350604710899E+03    0.20026E+00   -0.70238E-01 13992   0.175E+01    0.595E+00
DAV:   3    -0.350606653297E+03   -0.19424E-02   -0.12916E-01 13304   0.463E+00    0.424E+00
DAV:   4    -0.350608151770E+03   -0.14985E-02   -0.60679E-02 11560   0.661E+00    0.538E-01
DAV:   5    -0.350602936464E+03    0.52153E-02   -0.19049E-02 12536   0.560E+00    0.133E-01
DAV:   6    -0.350603226085E+03   -0.28962E-03   -0.59281E-03 13128   0.822E-01    0.957E-02
DAV:   7    -0.350603238556E+03   -0.12471E-04   -0.45943E-04 13304   0.364E-01    0.725E-02
DAV:   8    -0.350603233384E+03    0.51717E-05   -0.13265E-04 12680   0.306E-01    0.201E-02
DAV:   9    -0.350603237771E+03   -0.43862E-05   -0.35594E-05  9504   0.158E-01    0.103E-02
DAV:  10    -0.350603240165E+03   -0.23947E-05   -0.97967E-06  7168   0.555E-02
   1 F= -.35060324E+03 E0= -.35059138E+03  d E =-.237288E-01

The lowest states of the two searches for BaZn4Au6, in the potential:
group  atoms  Å³/atom  meV/atom
Pnma      44    19.02       0.0
P1        22    18.62       2.3
P1        22    18.67       2.7
P-1       22    19.04       4.7
P1        22    18.70       4.7
P1        22    18.65       5.5
P21       22    18.64       5.9
P1        22    18.64       6.0
P1        22    18.64       6.0
P21       22    18.75       7.2
P21       22    18.75       7.2
P1        22    18.70       7.6

The lowest of them:
Pnma; a 13.855, b 5.323, c 11.347, α 90.0, β 90.0, γ 90.0
Ba 4c 0.310 0.750 0.476
Zn 8d 0.107 0.499 0.272
Zn 8d 0.088 0.503 0.663
Au 4c 0.950 0.250 0.541
Au 4c 0.853 0.750 0.534
Au 4c 0.048 0.750 0.087
Au 4c 0.025 0.750 0.851
Au 4c 0.725 0.750 0.723
Au 4c 0.252 0.250 0.674
Ba has 19 neighbours at 3.37–3.87 Å; Zn has 11 neighbours at 2.61–4.06 Å; Au has 9 to 12 neighbours at 2.61–3.79 Å.

The lowest states of the two searches for BaZn4Au7, in the potential:
group  atoms  Å³/atom  meV/atom
I-42d     24    18.40       0.0
C2/m      12    18.27       0.3
C2/m      12    18.27       0.3
Pmmn      24    18.34       0.4
Cc        24    18.25       3.6
Imm2      12    18.39       5.1
Imm2      12    18.39       5.1
I41/a     24    18.13       6.3
P1        24    18.30       8.0
Cc        24    18.18      10.7
P1        24    18.34      10.9
C2/m      12    18.51      12.2

The lowest of them:
I-42d; a 10.855, b 10.855, c 7.495, α 90.0, β 90.0, γ 90.0
Ba 4b 0.000 0.500 0.750
Zn 16e 0.294 0.620 0.676
Au 4a 0.000 0.500 0.250
Au 16e 0.222 0.377 0.054
Au 8d 0.750 0.504 0.375
Ba has 22 neighbours at 3.32–3.91 Å; Zn has 11 neighbours at 2.64–3.56 Å; Au has 10 to 14 neighbours at 2.64–3.91 Å.

The lowest states of the two searches for BaZn2Au4, in the potential:
group  atoms  Å³/atom  meV/atom
Pmn21     14    20.06       0.0
Amm2      14    20.00       0.2
Fdd2      28    20.05       1.6
Cc        28    20.05       1.6
P21/c     42    20.05       1.8
P21/c     14    20.04       2.0
P21/c     14    20.04       2.0
Pmn21     28    19.93       3.2
Pm        28    20.04       4.6
Pmn21     28    19.95       4.7
P1        28    20.05       5.2
Pm        14    19.94       5.3

The lowest of them:
Pmn21; a 4.254, b 8.319, c 7.938, α 90.0, β 90.0, γ 90.0
Ba 2a 0.500 0.755 0.993
Zn 2a 0.500 0.590 0.426
Zn 2a 0.500 0.152 0.865
Au 2a 0.500 0.877 0.580
Au 2a 0.500 0.445 0.736
Au 2a 0.500 0.025 0.272
Au 2a 0.500 0.353 0.148
Ba has 15 neighbours at 3.15–4.25 Å; Zn has 9 or 10 neighbours at 2.62–3.72 Å; Au has 9 to 12 neighbours at 2.62–3.79 Å.

The lowest states of the two searches for BaZn2Au3, in the potential:
group  atoms  Å³/atom  meV/atom
Cmcm      12    21.11       0.0
Cmcm      12    21.11       0.0
Pnma      24    21.14       0.2
Pnma      24    21.14       0.2
P1        24    21.10      19.1
P1        24    21.17      19.5
P1        24    21.17      19.5
P1        24    21.19      21.3
P1        24    21.19      21.3
P1        24    21.19      21.6
P1        24    21.11      22.1
P1        24    21.23      28.7

The lowest of them:
Cmcm; a 10.834, b 8.615, c 5.429, α 90.0, β 90.0, γ 90.0
Ba 4c 0.000 0.822 0.750
Zn 8e 0.794 0.500 0.000
Au 4c 0.000 0.431 0.750
Au 8g 0.808 0.220 0.750
Ba has 21 neighbours at 3.36–4.10 Å; Zn has 12 neighbours at 2.58–3.81 Å; Au has 11 neighbours at 2.58–4.02 Å.

The lowest states of the two searches for BaZn3Au6, in the potential:
group  atoms  Å³/atom  meV/atom
Pm        10    18.68       0.0
Cm        10    18.54       5.7
Cm        10    18.54       5.7
P1        30    18.73       6.8
P1        30    18.64       7.6
P1        10    18.87      10.2
Ima2      20    18.74      10.4
Pm        30    18.69      11.3
P1        20    18.78      12.8
P21       20    18.62      14.9
P1        30    18.72      16.6
P1        20    18.80      16.7

The lowest of them:
Pm; a 5.588, b 4.220, c 8.295, α 90.0, β 107.2, γ 90.0
Ba 1a 0.634 0.000 0.700
Zn 1a 0.447 0.000 0.250
Zn 1b 0.054 0.500 0.025
Zn 1a 0.042 0.000 0.487
Au 1b 0.739 0.500 0.381
Au 1a 0.899 0.000 0.154
Au 1b 0.571 0.500 0.014
Au 1b 0.135 0.500 0.696
Au 1b 0.245 0.500 0.372
Au 1a 0.233 0.000 0.922
Ba has 20 neighbours at 3.26–4.22 Å; Zn has 9 or 10 neighbours at 2.58–3.67 Å; Au has 10 to 13 neighbours at 2.58–3.62 Å.

The lowest states of the two searches for BaZn3Au4, in the potential:
group  atoms  Å³/atom  meV/atom
P1        24    19.42       0.0
P1        24    19.46       1.5
Amm2      24    19.48       2.2
P1        24    19.43       3.7
P1        24    19.40       5.0
Pm        24    19.45       5.8
P21       16    19.59      14.8
P1        32    19.64      16.1
P1        32    19.63      22.9
Pm        16    19.59      25.9
P21       16    19.76      37.2
P1        16    20.29      37.8

The lowest of them:
P1; a 7.149, b 8.637, c 8.685, α 119.6, β 90.2, γ 90.2
Ba 0.001 0.660 0.004
Ba 0.498 0.988 0.664
Ba 0.497 0.329 0.341
Zn 0.997 0.347 0.523
Zn 0.999 0.824 0.482
Zn 0.001 0.169 0.689
Zn 0.004 0.962 0.825
Zn 0.504 0.659 0.812
Zn 0.007 0.132 0.175
Zn 0.803 0.281 0.002
Zn 0.496 0.456 0.002
Zn 0.501 0.861 0.197
Au 0.693 0.664 0.291
Au 0.301 0.662 0.294
Au 0.798 0.659 0.640
Au 0.203 0.657 0.637
Au 0.201 0.027 0.374
Au 0.703 0.362 0.719
Au 0.195 0.280 0.991
Au 0.303 0.952 0.000
Au 0.701 0.965 0.001
Au 0.800 0.029 0.374
Au 0.990 0.472 0.308
Au 0.299 0.364 0.709
Ba has 17 to 20 neighbours at 3.30–4.95 Å; Zn has 11 or 12 neighbours at 2.57–4.00 Å; Au has 9 to 12 neighbours at 2.57–3.89 Å.
